# Carrier masses: VBSO3, polymorph S13

The nominal charges in VBSO3 are V +5, B +3, S -2 and O -2.

Band edges (VASP, r²SCAN+U without spin–orbit coupling; interpolated by BoltzTraP2)
| State | Share that it stands for at 300 K | k-points | Valence top (eV) | Conduction bottom (eV) | Gap (eV) | Fit's miss at held-out points (meV) |
| --- | --- | --- | --- | --- | --- | --- |
| S13 | 1.00 | 163 | 4.374 | 4.948 | 0.574 | 0.4 |

Spins
U − J is 1.9 eV on V d, as fixed by matching HSE06's moment in this compound. The moments were started opposed, as in the lowest of the calculated orders that fit this cell, and the cell ended with 8.0 μB. That state is kept at every temperature. That parts the two spins' edges by 252 meV for holes and 664 meV for electrons. Once heat disorders the moments both spins would count alike, which can double a band's effective density of states and add up to (k/e) ln 2 to the size of its Seebeck coefficient.

Effective masses at 300 K and a net doping of 10¹⁷ per cm³, in mₑ (BoltzTraP2; the conductivity mass is the harmonic mean of three perpendicular axes; k and [u v w], a lattice direction within 8°, refer to the cell that was run, which may be oblique and unlike the conventional one, and directions in round brackets are Cartesian in its frame; ± is the largest change with a tenth of the k-points left out)
| State | Carriers | Edge at k | Valleys there, with spin | Band's width (eV) | Conductivity mass | Lightest | Heaviest | Density-of-states mass |
| --- | --- | --- | --- | --- | --- | --- | --- | --- |
| S13 | holes | (0, 0.5, 0.5) | 1 | 0.34 | 1.29 ± 0.01 | 0.50 along [1 −1 1] | 13 along [2 1 0] | 1.7 |
| S13 | electrons | (0, 0.5, 0) | 1 | 0.11 | 16.5 ± 0.1 | 5.6 along [1 0 0] | over 30 along [−1 2 1] | 7.0 |

The undoped crystal, with the gap for atoms at rest as these bands have it
| State | T (K) | Gap (eV) | N_c (per cm³) | N_v (per cm³) | Carriers of each kind (per cm³) |
| --- | --- | --- | --- | --- | --- |
| S13 | 300 | 0.57 | 4.6×10²⁰ | 5.3×10¹⁹ | 2.4×10¹⁵ |
| S13 | 600 | 0.57 | 7.6×10²⁰ | 1.8×10²⁰ | 1.4×10¹⁸ |
| S13 | 900 | 0.57 | 1.0×10²¹ | 3.8×10²⁰ | 1.6×10¹⁹ |

No mobility from the Boltzmann equation
For holes and electrons: Moments that heat has disordered would scatter the carriers and change their bands, which this calculation leaves out.

The open shells' filling is the one in which this run settled, from one start. If another filling lies lower, the gap could differ, and the masses by far more than their error bars.

Wall time and hardware
VASP, r²SCAN+U, the density and the bands at 163 k-points, with their fit; 48 atoms; 5774 s on 60 CPUs (Intel Xeon)
BoltzTraP2, four fits of the bands with their transport sums; 48 atoms; 17 s on 4 CPUs (AMD EPYC)
BoltzTraP2, one fit with the sums for the Hall factor; 48 atoms; 19 s on 16 CPUs (AMD EPYC)
